# Adsorption by DFT for F1-1: SrNb5Pt3

Its self-consistent runs, the preliminary ones and those for corrections included. Energies and band edges depend on the cutoff and k-points, and different programs and functionals share no zero. A gap that is reported also takes in k-points off these meshes
| Program | Functional | Cutoff (eV) | Cell | Å³/atom | k-points | Energy (eV) | Band edges on its mesh (eV) | Pressure (GPa) | Largest force (eV/Å) |
| --- | --- | --- | --- | --- | --- | --- | --- | --- | --- |
| Our DFT code | r2scan+rvv10 | 500 | Sr4Nb20Pt12 | 18.642 | 10 | −255880.29080 |  | −0.309 | 0.0443 |
| Our DFT code | r2scan+rvv10 | 500 | Sr4Nb20Pt12 | 18.615 | 31 | −255880.24262 |  | −0.001 | 0.0046 |
| Our DFT code | r2scan+rvv10 | 500 | Sr4Nb20Pt12 | 18.615 | 82 | −255880.25537 |  | −0.016 | 0.0452 |
| Our DFT code | r2scan+rvv10 | 500 | Sr4Pt12Nb20 | 36.973 | 20 | −255875.11231 |  | −0.919 | 0.4568 |
| Our DFT code | r2scan+rvv10 | 500 | Sr4Pt12Nb20O1 | 35.974 | 5 | −256444.40018 |  | −0.759 | 0.5973 |
| Our DFT code | r2scan+rvv10 | 500 | Sr4Pt12Nb20 | 36.973 | 5 | −255875.01481 |  | −0.882 | 0.6183 |
| Our DFT code | r2scan+rvv10 | 500 | Sr4Pt12Nb20O1 | 35.974 | 5 | −256444.29279 |  | −0.791 | 0.6063 |
| Our DFT code | r2scan+rvv10 | 500 | Sr4Pt12Nb20 | 36.973 | 5 | −255875.01481 |  | −0.882 | 0.6182 |
| Our DFT code | r2scan+rvv10 | 500 | Sr4Pt12Nb20O1 | 35.974 | 5 | −256443.88792 |  | −0.754 | 0.6054 |
| Our DFT code | r2scan+rvv10 | 500 | Sr4Pt12Nb20O1 | 35.974 | 10 | −256444.49332 |  | −0.825 | 0.3978 |
| Our DFT code | r2scan+rvv10 | 500 | Sr4Pt12Nb20 | 36.973 | 10 | −255875.08808 |  | −0.936 | 0.4659 |
| Our DFT code | r2scan+rvv10 | 500 | Sr4Pt12Nb20O1 | 35.974 | 10 | −256444.36575 |  | −0.970 | 0.4561 |
| Our DFT code | r2scan+rvv10 | 500 | Sr4Pt12Nb20 | 36.973 | 10 | −255875.08812 |  | −0.936 | 0.4659 |
| Our DFT code | r2scan+rvv10 | 500 | Sr4Pt12Nb20O1 | 35.974 | 22 | −256444.50036 |  | −0.807 | 0.4534 |
| Our DFT code | r2scan+rvv10 | 500 | Sr4Pt12Nb20 | 36.973 | 22 | −255875.11239 |  | −0.916 | 0.4520 |
| Our DFT code | r2scan+rvv10 | 500 | Sr4Pt12Nb20O1H1 | 35.027 | 5 | −256461.09330 |  | −0.811 | 0.6144 |
| Our DFT code | r2scan+rvv10 | 500 | Sr4Pt12Nb20O1H1 | 35.027 | 5 | −256461.06467 |  | −0.816 | 0.6210 |
| Our DFT code | r2scan+rvv10 | 500 | Sr4Pt12Nb20O1H1 | 35.027 | 10 | −256461.18553 |  | −0.900 | 0.4893 |
| Our DFT code | r2scan+rvv10 | 500 | Sr4Pt12Nb20O1H1 | 35.027 | 10 | −256461.15064 |  | −0.926 | 0.4576 |
| Our DFT code | r2scan+rvv10 | 500 | Sr4Pt12Nb20O1H1 | 35.027 | 22 | −256461.20466 |  | −0.881 | 0.4685 |
| Our DFT code | r2scan+rvv10 | 500 | Sr4Pt12Nb20O1H1 | 35.027 | 22 | −256461.18336 |  | −0.911 | 0.4646 |
| Our DFT code | r2scan+rvv10 | 500 | Sr4Pt12Nb20 | 36.973 | 22 | −255875.11243 |  | −0.916 | 0.4520 |
| Our DFT code | r2scan+rvv10 | 500 | Sr4Pt12Nb20 | 36.973 | 10 | −255875.08825 |  | −0.924 | 0.4673 |
| Our DFT code | r2scan+rvv10 | 500 | O1H2 | 650.000 | 1 | −599.93122 | −7.5152 −0.2824 | −0.000 | 0.0027 |
| Our DFT code | r2scan+rvv10 | 500 | H2 | 975.000 | 1 | −31.80139 | −10.7587 0.1264 | 0.000 | 0.0089 |
